# Phonons of NbAgCl6 in DFT: Nb5Ag3Cl28

Calculated with VASP (r²SCAN+rVV10) and phonopy.

## The displacements

| Run | Atom | Displacement (Å) | Energy above the undisplaced cell (meV) | Restoring force over displacement (eV/Å²) | Electronic steps |
| --- | --- | --- | --- | --- | --- |
| 1 | Cl 1 | −0.0136 −0.0146 −0.0000 | 0.51 | 3.412 | 12 |
| 2 | Cl 1 | −0.0136 0.0146 −0.0000 | 1.40 | 7.923 | 11 |
| 3 | Cl 1 | 0.0002 0.0000 −0.0200 | 0.49 | 3.662 | 11 |
| 4 | Cl 3 | −0.0136 −0.0146 −0.0000 | 0.41 | 2.562 | 12 |
| 5 | Cl 3 | −0.0136 0.0146 −0.0000 | 0.63 | 3.796 | 10 |
| 6 | Cl 3 | 0.0002 0.0000 −0.0200 | 2.60 | 12.672 | 11 |
| 7 | Cl 5 | −0.0136 −0.0146 −0.0000 | 0.58 | 2.850 | 11 |
| 8 | Cl 5 | −0.0136 0.0146 −0.0000 | 0.77 | 4.068 | 12 |
| 9 | Cl 5 | 0.0002 0.0000 −0.0200 | 1.57 | 6.517 | 11 |
| 10 | Cl 9 | −0.0136 −0.0146 −0.0000 | 0.34 | 3.600 | 12 |
| 11 | Cl 9 | −0.0136 0.0146 −0.0000 | 1.25 | 7.531 | 11 |
| 12 | Cl 9 | 0.0002 0.0000 −0.0200 | 0.88 | 3.674 | 11 |
| 13 | Cl 13 | −0.0136 −0.0146 −0.0000 | 0.52 | 2.201 | 12 |
| 14 | Cl 13 | −0.0136 0.0146 −0.0000 | 2.56 | 13.354 | 11 |
| 15 | Cl 13 | 0.0002 0.0000 −0.0200 | 0.48 | 2.336 | 12 |
| 16 | Cl 15 | −0.0136 −0.0146 −0.0000 | 2.08 | 12.066 | 11 |
| 17 | Cl 15 | −0.0136 0.0146 −0.0000 | 0.48 | 3.543 | 11 |
| 18 | Cl 15 | 0.0002 0.0000 −0.0200 | 0.09 | 2.546 | 10 |
| 19 | Nb 49 | −0.0136 −0.0146 −0.0000 | 3.84 | 17.965 | 11 |
| 20 | Nb 49 | −0.0136 0.0146 −0.0000 | 4.05 | 18.274 | 12 |
| 21 | Nb 49 | 0.0002 0.0000 −0.0200 | 3.51 | 17.651 | 11 |
| 22 | Ag 57 | −0.0136 −0.0146 −0.0000 | 0.10 | 2.181 | 12 |
| 23 | Ag 57 | −0.0136 0.0146 −0.0000 | 0.60 | 2.616 | 11 |
| 24 | Ag 57 | 0.0002 0.0000 −0.0200 | 0.30 | 1.640 | 11 |
| 25 | Cl 1 | 0.0136 0.0146 0.0000 | 0.87 | 3.512 | 12 |
| 26 | Cl 1 | 0.0136 −0.0146 0.0000 | 1.86 | 8.372 | 11 |
| 27 | Cl 1 | −0.0002 0.0000 0.0200 | 0.97 | 3.615 | 11 |
| 28 | Cl 3 | 0.0136 0.0146 0.0000 | 0.60 | 2.446 | 12 |
| 29 | Cl 3 | 0.0136 −0.0146 0.0000 | 0.91 | 3.881 | 12 |
| 30 | Cl 3 | −0.0002 0.0000 0.0200 | 2.62 | 13.463 | 12 |
| 31 | Cl 5 | 0.0136 0.0146 0.0000 | 0.55 | 2.802 | 10 |
| 32 | Cl 5 | 0.0136 −0.0146 0.0000 | 0.85 | 4.036 | 12 |
| 33 | Cl 5 | −0.0002 0.0000 0.0200 | 1.14 | 6.993 | 11 |
| 34 | Cl 9 | 0.0136 0.0146 0.0000 | 1.09 | 3.487 | 11 |
| 35 | Cl 9 | 0.0136 −0.0146 0.0000 | 1.68 | 7.064 | 11 |
| 36 | Cl 9 | −0.0002 0.0000 0.0200 | 0.59 | 3.665 | 12 |
| 37 | Cl 13 | 0.0136 0.0146 0.0000 | 0.37 | 2.221 | 12 |
| 38 | Cl 13 | 0.0136 −0.0146 0.0000 | 2.96 | 14.326 | 11 |
| 39 | Cl 13 | −0.0002 0.0000 0.0200 | 0.47 | 2.400 | 12 |
| 40 | Cl 15 | 0.0136 0.0146 0.0000 | 2.91 | 13.010 | 10 |
| 41 | Cl 15 | 0.0136 −0.0146 0.0000 | 0.97 | 3.663 | 10 |
| 42 | Cl 15 | −0.0002 0.0000 0.0200 | 0.93 | 2.584 | 12 |
| 43 | Nb 49 | 0.0136 0.0146 0.0000 | 3.26 | 17.546 | 12 |
| 44 | Nb 49 | 0.0136 −0.0146 0.0000 | 3.11 | 17.499 | 12 |
| 45 | Nb 49 | −0.0002 0.0000 0.0200 | 3.68 | 18.399 | 11 |
| 46 | Ag 57 | 0.0136 0.0146 0.0000 | 0.78 | 2.234 | 12 |
| 47 | Ag 57 | 0.0136 −0.0146 0.0000 | 0.45 | 2.567 | 12 |
| 48 | Ag 57 | −0.0002 0.0000 0.0200 | 0.37 | 1.749 | 12 |

## The run that the report quotes

```
DAV:   5    -0.718711792354E+03   -0.34519E-02   -0.20537E-02  3964   0.494E-01    0.208E+00
DAV:   6    -0.718713395385E+03   -0.16030E-02   -0.70877E-03  4288   0.224E-01    0.828E-01
DAV:   7    -0.718712657553E+03    0.73783E-03   -0.12787E-03  4096   0.116E-01    0.686E-01
DAV:   8    -0.718712582735E+03    0.74818E-04   -0.82250E-04  3488   0.535E-02    0.207E-01
DAV:   9    -0.718712589719E+03   -0.69841E-05   -0.14184E-04  4484   0.373E-02    0.900E-02
DAV:  10    -0.718712594493E+03   -0.47733E-05   -0.13974E-05  3136   0.112E-02    0.383E-02
DAV:  11    -0.718712593473E+03    0.10198E-05   -0.25545E-06  1676   0.679E-03
   1 F= -.71871259E+03 E0= -.71871259E+03  d E =-.915319E-34
```

```
  FREE ENERGIE OF THE ION-ELECTRON SYSTEM (eV)
  ---------------------------------------------------
  free  energy   TOTEN  =      -718.71259347 eV

  energy  without entropy=     -718.71259347  energy(sigma->0) =     -718.71259347
 POSITION                                       TOTAL-FORCE (eV/Angst)
 -----------------------------------------------------------------------------------
    -11.83239      0.07195    -15.88386        -0.014804     -0.001094     -0.013771
     -5.59983      0.07195    -15.87398        -0.010294     -0.001391     -0.016379
     -5.40204     -1.66333    -18.71036        -0.011730      0.001937     -0.004408
     -5.40204      5.02855    -18.71036        -0.011416      0.001690     -0.004667
     -8.51804      1.20320    -13.85897         0.011948     -0.000960      0.076534
     -2.28548      1.20320    -13.84910         0.001638      0.003038      0.020218
     -6.77033      1.68261     -9.45109         0.100405      0.024399      0.207454
     -6.77033     -5.00927     -9.45109         0.012699      0.002226      0.008099
    -11.98222      0.23791    -12.35490        -0.027095     -0.003517      0.013874
     -5.74966      0.23791    -12.34502        -0.058765      0.014846      0.031879
     -6.57254      3.41789    -12.28747        -0.007489     -0.038238      0.036733
     -6.57254     -3.27399    -12.28747         0.011951      0.000148      0.015410
     -9.61486      2.66343    -11.04028        -0.030765      0.026190      0.021455
     -3.38230      2.66343    -11.03041        -0.007550      0.011474      0.003626
     -2.42966     -0.61176    -11.01618        -0.024203     -0.005893     -0.017998
     -8.66222     -0.61176    -11.02605        -0.034218     -0.031192     -0.000635
     -6.42271      3.58385    -15.81643         0.025159     -0.002938     -0.009836
     -6.42271     -3.10803    -15.81643         0.023054     -0.005470     -0.007122
     -3.51015     -3.95770    -17.13540         0.021909     -0.003799      0.019638
     -3.51015      2.73418    -17.13540         0.023216     -0.007275      0.019387
     -3.65433     -2.14274    -14.30248         0.000712      0.006582     -0.015083
     -9.88689     -2.14274    -14.31236        -0.001095     -0.000873     -0.014946
     -2.55751     -0.68251    -17.12117         0.005071      0.008607     -0.001613
     -8.79007     -0.68251    -17.13105         0.002189      0.007327     -0.001027
     -5.69742     -3.41789     -6.49341        -0.012442      0.001724     -0.014195
     -5.69742      3.27399     -6.49341        -0.014461     -0.003326     -0.013662
     -5.49962     -1.68261     -9.32979        -0.009795     -0.001740     -0.001103
     -5.49962      5.00927     -9.32979        -0.009653     -0.001333     -0.001033
     -0.28773     -0.23791     -6.42599         0.024874      0.003582     -0.009082
     -6.52030     -0.23791     -6.43586         0.021406      0.006451     -0.010316
     -6.86792      1.66333     -0.07052         0.006091     -0.000579     -0.008809
     -6.86792     -5.02855     -0.07052         0.006484     -0.000675     -0.008014
     -5.84724     -3.58385     -2.96445        -0.021563      0.005647      0.004625
     -5.84724      3.10803     -2.96445        -0.021383      0.005717      0.004316
     -0.43756     -0.07195     -2.89703         0.015049     -0.003177      0.009571
     -6.67012     -0.07195     -2.90690         0.015263     -0.003522      0.009038
     -8.75981      3.95770     -1.64548        -0.021253      0.002900     -0.022593
     -8.75981     -2.73418     -1.64548        -0.021249      0.002999     -0.022407
     -9.71245      0.68251     -1.65971        -0.001170     -0.006836     -0.001145
     -3.47988      0.68251     -1.64984        -0.001426     -0.007001     -0.000970
     -8.61562      2.14274     -4.47840        -0.002660     -0.001105      0.005788
     -2.38306      2.14274     -4.46853        -0.002607     -0.001279      0.006467
     -2.65509     -2.66343     -7.74060         0.006265     -0.009311     -0.001995
     -8.88765     -2.66343     -7.75048         0.002495     -0.007379     -0.000918
     -3.75191     -1.20320     -4.92191        -0.000520     -0.002477     -0.017297
     -9.98447     -1.20320     -4.93179        -0.000198     -0.003083     -0.016661
     -9.84029      0.61176     -7.76470         0.023508      0.009438      0.019673
     -3.60773      0.61176     -7.75483         0.022665      0.006556      0.019539
     -7.73590      1.44316    -11.48051         0.015372     -0.005543     -0.370236
     -1.50313      1.44316    -11.49064         0.031422     -0.010712     -0.028706
     -4.43668     -1.90278    -16.66095        -0.024945     -0.004836      0.015796
     -4.43668      4.78910    -16.66095        -0.025598     -0.003052      0.015917
     -7.83327      1.90278     -2.11994         0.024282      0.006530      0.017362
     -7.83327     -4.78910     -2.11994         0.024355      0.006542      0.015319
     -4.53427     -1.44316     -7.28038        -0.026859      0.002464      0.013997
    -10.76683     -1.44316     -7.29025        -0.026140      0.004229      0.011900
     -1.12963     -1.31817    -13.99699        -0.009914     -0.018129     -0.002501
     -7.36219     -1.31817    -14.00686        -0.013657      0.002175     -0.003141
     -4.81018     -4.66411    -14.15460         0.025792     -0.019522     -0.001001
     -4.81018      2.02777    -14.15460         0.001990     -0.014344      0.004598
     -7.45977      4.66411     -4.62629        -0.009900      0.014000      0.002254
     -7.45977     -2.02777     -4.62629        -0.010025      0.012636      0.002261
    -11.14033      1.31817     -4.78390         0.009254      0.014807      0.004801
     -4.90777      1.31817     -4.77403         0.010323      0.014742      0.005738
 -----------------------------------------------------------------------------------
    total drift:                                0.000172      0.000085     -0.001538
```

## Frequencies at the wave vectors that the supercell holds, in THz

(0.500, 0.500, 0.000): 1.01 1.01 1.06 1.06 1.12 1.12 1.18 1.18 1.29 1.29 1.36 1.36 1.53 1.53 1.63 1.63 1.76 1.76 1.90 1.90 1.99 1.99 2.14 2.14 2.17 2.17 2.20 2.20 2.44 2.44 2.55 2.55 2.84 2.84 2.91 2.91 3.42 3.42 3.50 3.50 3.67 3.67 3.80 3.80 3.99 3.99 4.02 4.02 4.67 4.67 4.70 4.70 4.78 4.78 4.81 4.81 5.06 5.06 5.09 5.09 5.45 5.45 5.48 5.48 5.81 5.81 5.81 5.81 5.98 5.98 6.01 6.01 7.24 7.24 7.24 7.24 7.78 7.78 7.83 7.83 9.32 9.32 9.41 9.41 11.20 11.20 11.39 11.39 11.60 11.60 11.76 11.76 11.82 11.82 11.91 11.91

Further known sources of error: the phonons' missing dipole–dipole term.
